# A pull to the peak of the stress for S1: Zr2Si3Se9O

Its self-consistent runs, the preliminary ones and those for corrections included. Energies and band edges depend on the cutoff and k-points, and different programs and functionals share no zero. A gap that is reported also takes in k-points off these meshes
| Program | Functional | Cutoff (eV) | Cell | Å³/atom | k-points | Energy (eV) | Band edges on its mesh (eV) | Pressure (GPa) | Largest force (eV/Å) |
| --- | --- | --- | --- | --- | --- | --- | --- | --- | --- |
| Our DFT code | r2scan+rvv10 | 500 | Zr6Si9O3Se27 | 25.937 | 9 | −180530.76153 | 6.3997 6.9446 | −0.000 | 0.0020 |
| Our DFT code | r2scan+rvv10 | 500 | Zr6Si9O3Se27 | 25.937 | 34 | −180530.76474 | 6.3991 6.9448 | −0.003 | 0.0041 |
| Our DFT code | r2scan+rvv10 | 500 | Zr6Si9O3Se27 | 25.937 | 16 | −180530.76612 | 6.3980 6.9647 | −0.004 | 0.0055 |
| Our DFT code | r2scan+rvv10 | 500 | Zr6Si9O3Se27 | 26.050 | 14 | −180530.71305 | 6.2690 6.9114 | −0.429 | 0.0015 |
| Our DFT code | r2scan+rvv10 | 500 | Zr6Si9O3Se27 | 26.312 | 14 | −180530.70593 | 6.1462 6.7967 | −0.555 | 0.0020 |
| Our DFT code | r2scan+rvv10 | 500 | Zr6Si9O3Se27 | 26.312 | 14 | −180530.70689 | 6.1485 6.7918 | −0.541 | 0.0009 |
| Our DFT code | r2scan+rvv10 | 500 | Zr6Si9O3Se27 | 26.049 | 14 | −180530.70799 | 6.2694 6.9158 | −0.442 | 0.0015 |
| Our DFT code | r2scan+rvv10 | 500 | Zr6Si9O3Se27 | 26.071 | 14 | −180530.71309 | 6.2595 6.9024 | −0.441 | 0.0008 |
| Our DFT code | r2scan+rvv10 | 500 | Zr6Si9O3Se27 | 26.457 | 14 | −180530.03920 | 5.8747 6.7354 | −1.632 | 0.0022 |
| Our DFT code | r2scan+rvv10 | 500 | Zr6Si9O3Se27 | 26.942 | 14 | −180528.12221 | 5.4342 6.3437 | −2.955 | 0.0035 |
| Our DFT code | r2scan+rvv10 | 500 | Zr6Si9O3Se27 | 26.739 | 14 | −180528.12695 | 5.5274 6.4281 | −2.876 | 0.0060 |
| Our DFT code | r2scan+rvv10 | 500 | Zr6Si9O3Se27 | 26.976 | 14 | −180525.38105 | 5.4970 6.0476 | −3.907 | 0.0093 |
| Our DFT code | r2scan+rvv10 | 500 | Zr6Si9O3Se27 | 26.611 | 14 | −180525.39753 | 5.6887 6.2017 | −3.762 | 0.0086 |
| Our DFT code | r2scan+rvv10 | 500 | Zr6Si9O3Se27 | 26.499 | 14 | −180525.39915 | 5.7478 6.2527 | −3.710 | 0.0088 |
| Our DFT code | r2scan+rvv10 | 500 | Zr6Si9O3Se27 | 26.184 | 14 | −180522.30722 | 6.0338 6.2113 | −4.118 | 0.0095 |
| Our DFT code | r2scan+rvv10 | 500 | Zr6Si9O3Se27 | 26.326 | 14 | −180522.30864 | 5.9554 6.1485 | −4.208 | 0.0096 |
| Our DFT code | r2scan+rvv10 | 500 | Zr6Si9O3Se27 | 26.352 | 14 | −180522.31097 | 5.9460 6.1413 | −4.190 | 0.0115 |
| Our DFT code | r2scan+rvv10 | 500 | Zr6Si9O3Se27 | 26.368 | 14 | −180522.31132 | 5.9403 6.1378 | −4.176 | 0.0049 |
| Our DFT code | r2scan+rvv10 | 500 | Zr6Si9O3Se27 | 26.157 | 14 | −180519.08935 |  | −4.349 | 0.0099 |
| Our DFT code | r2scan+rvv10 | 500 | Zr6Si9O3Se27 | 26.157 | 32 | −180519.08807 |  | −4.348 | 0.0109 |
| Our DFT code | r2scan+rvv10 | 500 | Zr6Si9O3Se27 | 26.066 | 32 | −180519.08603 |  | −4.328 | 0.0040 |
| Our DFT code | r2scan+rvv10 | 500 | Zr6Si9O3Se27 | 26.147 | 32 | −180519.08899 |  | −4.353 | 0.0041 |
| Our DFT code | r2scan+rvv10 | 500 | Zr6Si9O3Se27 | 25.852 | 32 | −180516.73144 |  | −4.282 | 0.0095 |
| Our DFT code | r2scan+rvv10 | 500 | Zr6Si9O3Se27 | 24.640 | 32 | −180516.93949 |  | −3.053 | 0.0116 |
| Our DFT code | r2scan+rvv10 | 500 | Zr6Si9O3Se27 | 24.792 | 32 | −180517.10669 |  | −3.080 | 0.0051 |
| Our DFT code | r2scan+rvv10 | 500 | Zr6Si9O3Se27 | 24.862 | 32 | −180517.02337 |  | −2.693 | 0.0091 |
| Our DFT code | r2scan+rvv10 | 500 | Zr6Si9O3Se27 | 24.850 | 32 | −180517.11929 |  | −3.020 | 0.0086 |
| Our DFT code | r2scan+rvv10 | 500 | Zr6Si9O3Se27 | 26.267 | 14 | −180520.70032 | 6.0368 6.1405 | −4.234 | 0.0106 |
| Our DFT code | r2scan+rvv10 | 500 | Zr6Si9O3Se27 | 26.492 | 14 | −180520.69823 | 5.9257 6.0407 | −4.288 | 0.0070 |
| Our DFT code | r2scan+rvv10 | 500 | Zr6Si9O3Se27 | 26.407 | 14 | −180520.70211 | 5.9665 6.0779 | −4.291 | 0.0087 |
| Our DFT code | r2scan+rvv10 | 500 | Zr6Si9O3Se27 | 26.009 | 32 | −180517.55910 |  | −4.410 | 0.0099 |
| Our DFT code | r2scan+rvv10 | 500 | Zr6Si9O3Se27 | 25.507 | 32 | −180518.01138 |  | −3.737 | 0.0038 |
| Our DFT code | r2scan+rvv10 | 500 | Zr6Si9O3Se27 | 24.454 | 32 | −180518.04285 |  | −2.452 | 0.0042 |
| Our DFT code | r2scan+rvv10 | 500 | Zr6Si9O3Se27 | 24.901 | 32 | −180518.12027 |  | −3.047 | 0.0076 |
| Our DFT code | r2scan+rvv10 | 500 | Zr6Si9O3Se27 | 24.776 | 32 | −180518.12286 |  | −2.721 | 0.0052 |
| Our DFT code | r2scan+rvv10 | 500 | Zr6Si9O3Se27 | 24.894 | 32 | −180518.13681 |  | −2.913 | 0.0063 |
| Our DFT code | r2scan+rvv10 | 500 | Zr6Si9O3Se27 | 26.279 | 14 | −180519.89399 | 6.0481 6.1103 | −4.319 | 0.0040 |
| Our DFT code | r2scan+rvv10 | 500 | Zr6Si9O3Se27 | 26.279 | 32 | −180519.89306 | 6.0802 6.0921 | −4.318 | 0.0047 |
| Our DFT code | r2scan+rvv10 | 500 | Zr6Si9O3Se27 | 26.011 | 32 | −180518.29973 |  | −4.388 | 0.0065 |
| Our DFT code | r2scan+rvv10 | 500 | Zr6Si9O3Se27 | 25.896 | 32 | −180518.30564 |  | −4.279 | 0.0011 |
| Our DFT code | r2scan+rvv10 | 500 | Zr6Si9O3Se27 | 25.551 | 32 | −180518.34711 |  | −3.902 | 0.0087 |
| Our DFT code | r2scan+rvv10 | 500 | Zr6Si9O3Se27 | 24.911 | 32 | −180518.26017 |  | −2.985 | 0.0083 |
| Our DFT code | r2scan+rvv10 | 500 | Zr6Si9O3Se27 | 25.631 | 32 | −180518.35873 |  | −3.804 | 0.0053 |
| Our DFT code | r2scan+rvv10 | 500 | Zr6Si9O3Se27 | 25.491 | 32 | −180518.36060 |  | −3.763 | 0.0061 |
| Our DFT code | r2scan+rvv10 | 500 | Zr6Si9O3Se27 | 25.503 | 32 | −180518.36131 |  | −3.745 | 0.0098 |
